# Powder patterns and thermal motion: K4CrIr2O8, polymorph S6

DFT here is VASP in r²SCAN+rVV10.

The nominal charges in K4CrIr2O8 are K +1, Cr +4, Ir +4 and O -2.

Conventional cell of polymorph S6 at 300 K, from DFT's static cell and the learned potential's expansion by zero-point and thermal motion together
| Space group | a (Å) | b | c | α (°) | β | γ |
| --- | --- | --- | --- | --- | --- | --- |
| P-1 | 5.458 | 8.732 | 11.658 | 75.5 | 88.5 | 89.8 |

Its highest X-ray peaks from 2θ = 3.1° to 70°, simulated for a wavelength of 1.5406 Å and lines 0.12° wide, each given by the reflection that adds the most at its top, and how far the learned potential's own cell would shift that
| h k l | d (Å) | 2θ (°) | Peak's height (highest = 100) | Shift in 2θ (°) |
| --- | --- | --- | --- | --- |
| 0 0 1 | 11.284 | 7.83 | 100 | −0.07 |
| 0 1 1 | 7.760 | 11.39 | 45 | 0.01 |
| 0 1 2 | 5.351 | 16.55 | 40 | 0.14 |
| 0 2 0 | 4.227 | 21.00 | 50 | −0.63 |
| 0 2 −1 | 3.669 | 24.24 | 18 | −0.92 |
| 0 3 2 | 2.818 | 31.72 | 32 | −0.26 |

Mean square displacements in S6 at 300 K, in the learned potential (Å²)
| O | K | Cr | Ir |
| --- | --- | --- | --- |
| 0.0238 | 0.0231 | 0.0177 | 0.0116 |

Limits and warnings
Texture, absorption, anomalous scattering and diffuse scattering are left out.
The neutron pattern is the nuclei's alone, with no magnetic lines.
Neutrons are strongly absorbed by natural Ir, and that absorption is left out.
In S6 43% of the rms force at 600 K isn't harmonic, so its values at that temperature and above are rough.
For K in S6 41% of the rms force isn't harmonic at 300 K, so that element's motion is rough from there.
No separate long-range electric term is added to the phonons, so the splitting of longitudinal from transverse optical modes is missing at Γ and rough near it.




Further known sources of error: the mesh of k-points or wave vectors.